# Excerpts of the DFT runs: Tl2GaRhF6

Calculated with VASP (r²SCAN+rVV10).

The nominal charges in Tl2GaRhF6 are Tl +1, Ga +1, Rh +3 and F -1.

VASP, the last line of OSZICAR for every state that had DFT:
polymorph S1, state S1, 40 atoms: 1 F= -.70842888E+03 E0= -.70842888E+03  d E =-.778368E-88
    E0 / atoms = -708.42888 / 40 = -17.71072 eV
polymorph S2, state S2, 40 atoms: 1 F= -.70812934E+03 E0= -.70812934E+03  d E =-.741011E-14
    E0 / atoms = -708.12934 / 40 = -17.70323 eV
polymorph S3, state S3, 40 atoms: 1 F= -.70811419E+03 E0= -.70811419E+03  d E =-.264695E-32  mag=    -0.0028
    E0 / atoms = -708.11419 / 40 = -17.70285 eV
polymorph S5, state S5, 40 atoms: 1 F= -.70796855E+03 E0= -.70796855E+03  d E =-.157143E-12  mag=    -0.0000
    E0 / atoms = -707.96855 / 40 = -17.69921 eV
polymorph S6, state S6, 40 atoms: 1 F= -.70796086E+03 E0= -.70796086E+03  d E =-.174521E-39
    E0 / atoms = -707.96086 / 40 = -17.69902 eV
polymorph S8, state S8, 40 atoms: 1 F= -.70791467E+03 E0= -.70791467E+03  d E =-.140218E-37
    E0 / atoms = -707.91467 / 40 = -17.69787 eV
polymorph S9, state S9, 40 atoms: 1 F= -.70782429E+03 E0= -.70782429E+03  d E =-.496740E-34
    E0 / atoms = -707.82429 / 40 = -17.69561 eV
polymorph S5, state S4, 40 atoms: 1 F= -.70763921E+03 E0= -.70763921E+03  d E =-.264124E-25  mag=     7.9999
    E0 / atoms = -707.63921 / 40 = -17.69098 eV
polymorph S51, state S51, 10 atoms: 1 F= -.17681374E+03 E0= -.17681374E+03  d E =-.158075E-16
    E0 / atoms = -176.81374 / 10 = -17.68137 eV
polymorph S204, state S204, 20 atoms: 1 F= -.35353045E+03 E0= -.35353045E+03  d E =-.197165E-24
    E0 / atoms = -353.53045 / 20 = -17.67652 eV
polymorph S880, state S880, 10 atoms: 1 F= -.17676439E+03 E0= -.17676439E+03  d E =-.144963-118  mag=     2.0000
    E0 / atoms = -176.76439 / 10 = -17.67644 eV
The same for the competing phases that are in no reaction up to 1200 K:
F3Rh, 8 atoms: 1 F= -.77402313E+02 E0= -.77402313E+02  d E =-.113084E-85
    E0 / atoms = -77.40231 / 8 = -9.67529 eV
F3Rh (a lone molecule), 4 atoms: 1 F= -.35045007E+02 E0= -.35045007E+02  d E =-.483541E-18  mag=     2.0000
    E0 / atoms = -35.04501 / 4 = -8.76125 eV
F3Ga (a lone molecule), 4 atoms: 1 F= -.28153582E+02 E0= -.28153582E+02  d E =-.913874E-21
    E0 / atoms = -28.15358 / 4 = -7.03840 eV
FTl (a lone molecule), 2 atoms: 1 F= -.57498135E+02 E0= -.57498135E+02  d E =-.539568E-52
    E0 / atoms = -57.49813 / 2 = -28.74907 eV

VASP's OSZICAR for state S1:
       N       E                     dE             d eps       ncg     rms          rms(c)
DAV:   1    -0.708579175504E+03   -0.70858E+03   -0.75661E+00  9768   0.203E+01    0.419E+00
DAV:   2    -0.708434958234E+03    0.14422E+00   -0.19683E+00 10008   0.116E+01    0.279E+00
DAV:   3    -0.708438824716E+03   -0.38665E-02   -0.30296E-01 12928   0.315E+00    0.232E+00
DAV:   4    -0.708438097595E+03    0.72712E-03   -0.60017E-02 13304   0.140E+00    0.236E+00
DAV:   5    -0.708434151718E+03    0.39459E-02   -0.17711E-02 13304   0.740E-01    0.197E+00
DAV:   6    -0.708430142757E+03    0.40090E-02   -0.19883E-02 13280   0.725E-01    0.357E-01
DAV:   7    -0.708429186556E+03    0.95620E-03   -0.79300E-03 12424   0.490E-01    0.141E-01
DAV:   8    -0.708429504520E+03   -0.31796E-03   -0.16469E-03 13344   0.175E-01    0.226E-01
DAV:   9    -0.708429045887E+03    0.45863E-03   -0.53233E-04 11008   0.800E-02    0.610E-02
DAV:  10    -0.708428959392E+03    0.86496E-04   -0.22853E-04 10368   0.575E-02    0.359E-02
DAV:  11    -0.708428909690E+03    0.49702E-04   -0.67267E-05  7616   0.303E-02    0.173E-02
DAV:  12    -0.708428885125E+03    0.24565E-04   -0.23969E-05  6616   0.214E-02    0.746E-03
DAV:  13    -0.708428880283E+03    0.48418E-05   -0.94285E-06  6000   0.155E-02
   1 F= -.70842888E+03 E0= -.70842888E+03  d E =-.778368E-88

VASP's OUTCAR for state S1, positions and forces, with the atoms in the order F F F F F F F F F F F F F F F F F F F F F F F F Ga Ga Ga Ga Rh Rh Rh Rh Tl Tl Tl Tl Tl Tl Tl Tl:
 POSITION                                       TOTAL-FORCE (eV/Angst)
 -----------------------------------------------------------------------------------
      0.20652      2.15631      5.05559        -0.013992     -0.001870      0.002038
      3.59269      5.27730      5.68600         0.013992      0.001870     -0.002038
      4.05593     -0.05822      4.39223         0.009924     -0.021820     -0.006448
     -0.25673      7.49182      6.34935        -0.009924      0.021820      0.006448
     -0.02374     -0.38531      1.87884         0.016345      0.002646     -0.007247
      3.82295      7.81892      8.86274        -0.016345     -0.002646      0.007247
     -0.22715     -0.33656      6.81831        -0.004139      0.001355     -0.026665
      4.02635      7.77017      3.92327         0.004139     -0.001355      0.026665
      0.67603      4.61031      5.80847        -0.008287     -0.011295     -0.002627
      3.12317      2.82330      4.93312         0.008287      0.011295      0.002627
      2.73688      8.27495      6.18297         0.020057      0.004816     -0.000912
      1.06232     -0.84135      4.55861        -0.020057     -0.004816      0.000912
     -0.84779      5.75687     10.45451         0.018907      0.005799     -0.012376
      4.64700      1.67674      0.28707        -0.018907     -0.005799      0.012376
     -0.27654      2.94471     10.07169         0.019468     -0.002508      0.002247
      4.07574      4.48889      0.66990        -0.019468      0.002508     -0.002247
      4.47406      3.22627      7.22081        -0.012057      0.017598     -0.011011
     -0.67485      4.20734      3.52078         0.012057     -0.017598      0.011011
      2.40453      3.36940      9.59657        -0.008241     -0.007869      0.005441
      1.39467      4.06421      1.14502         0.008241      0.007869     -0.005441
      1.62297      0.86394      0.20110         0.002476      0.003381     -0.010736
      2.17623      6.56966     10.54048        -0.002476     -0.003381      0.010736
      2.48086      6.51550      1.35758         0.005304     -0.012942     -0.018927
      1.31834      0.91811      9.38401        -0.005304      0.012942      0.018927
     -0.87664      3.71058      5.37834        -0.000000      0.000000      0.000000
     -0.54201     -1.47545      5.36678        -0.000000      0.000000      0.000000
      0.00000      0.00000      0.00000        -0.000000      0.000000      0.000000
      2.44161      5.19226      0.00401        -0.000000      0.000000      0.000000
      0.18199      0.99982      3.38670         0.006112     -0.023436      0.019265
      3.61721      6.43379      7.35488        -0.006112      0.023436     -0.019265
     -0.95558      4.57233      8.77215         0.012349     -0.034199      0.018998
      4.75478      2.86127      1.96944        -0.012349      0.034199     -0.018998
      2.16356      9.09064      2.13179        -0.000629      0.000291      0.000954
      1.63564     -1.65703      8.60979         0.000629     -0.000291     -0.000954
      4.24638      0.79155      9.06117         0.002353     -0.000022     -0.005595
      2.36610      2.11184      2.54424         0.000582      0.005715     -0.000853
      2.23312      0.87224      6.28326         0.003365     -0.000108     -0.009305
      1.56608      6.56137      4.45833        -0.003365      0.000108      0.009305
     -0.44718      6.64205      1.68042        -0.002353      0.000022      0.005595
      1.43310      5.32177      8.19734        -0.000582     -0.005715      0.000853
 -----------------------------------------------------------------------------------
    total drift:                                0.000000      0.000000      0.000000
